# A search for the voltage window for S41: Zr5Se4Xe12N24Cl12

Its self-consistent runs, the preliminary ones and those for corrections included. Energies and band edges depend on the cutoff and k-points, and different programs and functionals share no zero
| Program | Functional | Cutoff (eV) | Cell | Å³/atom | k-points | Energy (eV) | Pressure (GPa) | Largest force (eV/Å) |
| --- | --- | --- | --- | --- | --- | --- | --- | --- |
| VASP | r2scan+rvv10 (spin) | 500 | N4 | 22.291 | 15 | −36.05273 |  | 0.8849 |
| VASP | r2scan+rvv10 | 600 | N4 | 20.298 | 9 | −36.10098 | 0.019 | 0.0264 |
| VASP | r2scan+rvv10 | 600 | N4 | 20.013 | 9 | −36.10137 | 0.050 | 0.0315 |
| VASP | r2scan+rvv10 | 600 | N4 | 20.013 | 39 | −36.10162 | −0.013 | 0.0309 |
| VASP | r2scan+rvv10 (spin) | 500 | Xe4 | 72.610 | 8 | −93.58586 |  | 0.0000 |
| VASP | r2scan+rvv10 | 600 | Xe4 | 57.810 | 4 | −93.69033 | −0.002 | 0.0000 |
| VASP | r2scan+rvv10 | 600 | Xe4 | 57.743 | 8 | −93.69119 | −0.000 | 0.0000 |
| VASP | r2scan+rvv10 | 600 | Xe4 | 57.743 | 16 | −93.69341 | −0.006 | 0.0000 |
| VASP | r2scan+rvv10 (spin) | 500 | Zr2Cl8 | 30.269 | 8 | −115.90054 |  | 0.0500 |
| VASP | r2scan+rvv10 | 600 | Zr2Cl8 | 27.317 | 7 | −116.04736 | −0.032 | 0.0088 |
| VASP | r2scan+rvv10 | 600 | Zr2Cl8 | 27.317 | 26 | −116.05313 | 0.021 | 0.0055 |
| VASP | r2scan+rvv10 (spin) | 500 | Zr2N2Cl2 | 18.185 | 10 | −91.16374 |  | 0.0643 |
| VASP | r2scan+rvv10 | 600 | Zr2N2Cl2 | 17.309 | 8 | −91.23285 | −0.035 | 0.0030 |
| VASP | r2scan+rvv10 | 600 | Zr2N2Cl2 | 17.309 | 35 | −91.23479 | 0.057 | 0.0032 |
| VASP | r2scan+rvv10 (spin) | 500 | Li1Cl1 | 16.998 | 10 | −14.03082 |  | 0.0000 |
| VASP | r2scan+rvv10 | 600 | Li1Cl1 | 16.451 | 10 | −14.03993 | −0.006 | 0.0000 |
| VASP | r2scan+rvv10 | 600 | Li1Cl1 | 16.451 | 35 | −14.04104 | 0.012 | 0.0000 |
| VASP | r2scan+rvv10 (spin) | 500 | Li4Zr2Cl12 | 24.362 | 4 | −172.40592 |  | 0.0277 |
| VASP | r2scan+rvv10 | 600 | Li4Zr2Cl12 | 22.269 | 4 | −172.62968 | 0.035 | 0.0013 |
| VASP | r2scan+rvv10 | 600 | Li4Zr2Cl12 | 22.323 | 4 | −172.62990 | −0.007 | 0.0012 |
| VASP | r2scan+rvv10 | 600 | Li4Zr2Cl12 | 22.323 | 12 | −172.62995 | 0.074 | 0.0007 |
